# A comparison of methods: Y2V4Cu3O16

The nominal charges in Y2V4Cu3O16 are Y +3, V +5, Cu +2 and O -2.

VASP's OUTCAR for polymorph S1, relaxed in r2SCAN+D3(BJ)
  FREE ENERGIE OF THE ION-ELECTRON SYSTEM (eV)
  ---------------------------------------------------
  free  energy   TOTEN  =      -297.57595740 eV
  energy  without entropy=     -297.57595740  energy(sigma->0) =     -297.57595740
 Edisp (eV)   -2.51558
  in kB      -7.74487    -8.12760    -8.56257    -0.23452     0.16030     0.32158
  external pressure =       -8.15 kB  Pullay stress =        0.00 kB
 VOLUME and BASIS-vectors are now :
 -----------------------------------------------------------------------------
  energy-cutoff  :      600.00
  volume of cell :      289.46
      direct lattice vectors                 reciprocal lattice vectors
     5.114875751  0.003926675  0.002147466     0.195424875  0.076965134  0.057662610
    -2.375185596  6.031351503 -0.000579742    -0.000146608  0.165747017  0.046123206
    -1.738966985 -2.611572483  9.379343628    -0.000044753 -0.000007377  0.106606917
  length of vectors
     5.114877710  6.482183884  9.890217587     0.217806084  0.172044893  0.106606927

VASP's OUTCAR for polymorph S1, relaxed in r2SCAN+D4
  FREE ENERGIE OF THE ION-ELECTRON SYSTEM (eV)
  ---------------------------------------------------
  free  energy   TOTEN  =      -297.19133733 eV
  energy  without entropy=     -297.19133733  energy(sigma->0) =     -297.19133733
  Edisp (eV):   -2.11784
  in kB     -10.99261   -10.97082    -9.64021    -0.11546    -0.12857     0.44947
  external pressure =      -10.53 kB  Pullay stress =        0.00 kB
 VOLUME and BASIS-vectors are now :
 -----------------------------------------------------------------------------
  energy-cutoff  :      600.00
  volume of cell :      290.74
      direct lattice vectors                 reciprocal lattice vectors
     5.144464667  0.008635296  0.026879046     0.193959234  0.076598212  0.056628797
    -2.383398288  6.032356801  0.003785384    -0.000517038  0.165539680  0.045775347
    -1.706070389 -2.589873442  9.346618825    -0.000557579 -0.000287325  0.106809170
  length of vectors
     5.144542133  6.486133694  9.847710601     0.216088618  0.171752832  0.106811011

VASP's OUTCAR for polymorph S1, relaxed in r2SCAN+rVV10
  FREE ENERGIE OF THE ION-ELECTRON SYSTEM (eV)
  ---------------------------------------------------
  free  energy   TOTEN  =      -289.39856401 eV
  energy  without entropy=     -289.39856401  energy(sigma->0) =     -289.39856401
  in kB      -8.27290    -8.19351    -7.89591     0.30192    -0.05649     0.17980
  external pressure =       -8.12 kB  Pullay stress =        0.00 kB
 VOLUME and BASIS-vectors are now :
 -----------------------------------------------------------------------------
  energy-cutoff  :      600.00
  volume of cell :      289.30
      direct lattice vectors                 reciprocal lattice vectors
     5.113227695 -0.000073064  0.019252369     0.195352347  0.077189593  0.058414118
    -2.378943900  6.031600027 -0.014456724    -0.000170762  0.165836347  0.045981949
    -1.775706322 -2.601611565  9.376256124    -0.000401382  0.000097200  0.106603331
  length of vectors
     5.113263940  6.483809217  9.891192778     0.218020600  0.172093181  0.106604131

VASP's OUTCAR for polymorph S2, relaxed in r2SCAN+D3(BJ)
  FREE ENERGIE OF THE ION-ELECTRON SYSTEM (eV)
  ---------------------------------------------------
  free  energy   TOTEN  =      -297.48093568 eV
  energy  without entropy=     -297.48093568  energy(sigma->0) =     -297.48093568
 Edisp (eV)   -2.38990
  in kB      -7.90107    -8.10336    -8.20223    -0.02025    -0.05883    -0.14778
  external pressure =       -8.07 kB  Pullay stress =        0.00 kB
 VOLUME and BASIS-vectors are now :
 -----------------------------------------------------------------------------
  energy-cutoff  :      600.00
  volume of cell :      305.55
      direct lattice vectors                 reciprocal lattice vectors
     5.638086328  0.000372495  0.002593370     0.177349038  0.054650844  0.027167002
    -1.825208571  5.926968715 -0.007908873    -0.000017371  0.168733015  0.013530335
    -1.174710173 -0.733349017  9.143881978    -0.000050314  0.000130443  0.109366739
  length of vectors
     5.638086937  6.201645509  9.248152378     0.187556504  0.169274631  0.109366829

VASP's OUTCAR for polymorph S2, relaxed in r2SCAN+D4
  FREE ENERGIE OF THE ION-ELECTRON SYSTEM (eV)
  ---------------------------------------------------
  free  energy   TOTEN  =      -297.11355421 eV
  energy  without entropy=     -297.11355421  energy(sigma->0) =     -297.11355421
  Edisp (eV):   -2.01700
  in kB      -8.47776    -8.57366    -8.42872    -0.10223     0.05204     0.03493
  external pressure =       -8.49 kB  Pullay stress =        0.00 kB
 VOLUME and BASIS-vectors are now :
 -----------------------------------------------------------------------------
  energy-cutoff  :      600.00
  volume of cell :      306.45
      direct lattice vectors                 reciprocal lattice vectors
     5.641061326 -0.000335579  0.002047356     0.177264995  0.054623615  0.027167299
    -1.826914525  5.933608186 -0.009832879     0.000005101  0.168555580  0.013571746
    -1.176124573 -0.737220931  9.156427059    -0.000039631  0.000168794  0.109221405
  length of vectors
     5.641061708  6.208495750  9.261043149     0.187469144  0.169101082  0.109221543

VASP's OUTCAR for polymorph S2, relaxed in r2SCAN+rVV10
  FREE ENERGIE OF THE ION-ELECTRON SYSTEM (eV)
  ---------------------------------------------------
  free  energy   TOTEN  =      -289.25960047 eV
  energy  without entropy=     -289.25960047  energy(sigma->0) =     -289.25960047
  in kB      -7.93126    -8.30043    -7.92873     0.11911     0.04484    -0.00884
  external pressure =       -8.05 kB  Pullay stress =        0.00 kB
 VOLUME and BASIS-vectors are now :
 -----------------------------------------------------------------------------
  energy-cutoff  :      600.00
  volume of cell :      304.42
      direct lattice vectors                 reciprocal lattice vectors
     5.640998439  0.008630317 -0.005130471     0.177213880  0.055057001  0.026971759
    -1.835604978  5.913696201 -0.010963331    -0.000246804  0.169046476  0.013001220
    -1.170094750 -0.703411448  9.123793385     0.000099354  0.000234089  0.109634323
  length of vectors
     5.641007374  6.192040745  9.225373441     0.187519355  0.169545875  0.109634618

VASP's OUTCAR for polymorph S3, relaxed in r2SCAN+D3(BJ)
  FREE ENERGIE OF THE ION-ELECTRON SYSTEM (eV)
  ---------------------------------------------------
  free  energy   TOTEN  =      -595.15836733 eV
  energy  without entropy=     -595.15836733  energy(sigma->0) =     -595.15836733
 Edisp (eV)   -5.03063
  in kB      -9.34866    -9.62007    -9.77008     0.01384     0.11165     0.01540
  external pressure =       -9.58 kB  Pullay stress =        0.00 kB
 VOLUME and BASIS-vectors are now :
 -----------------------------------------------------------------------------
  energy-cutoff  :      600.00
  volume of cell :      579.05
      direct lattice vectors                 reciprocal lattice vectors
     5.119990088 -0.000865209 -0.001156505     0.195298809 -0.078881282 -0.003272141
     2.430630653  6.017939568 -0.001074418     0.000026215  0.166157770 -0.008250053
     0.691651385  0.932924569 18.791491717     0.000012021  0.000004646  0.053214900
  length of vectors
     5.119990292  6.490266803 18.827344232     0.210652767  0.166362461  0.053214902

VASP's OUTCAR for polymorph S3, relaxed in r2SCAN+D4
  FREE ENERGIE OF THE ION-ELECTRON SYSTEM (eV)
  ---------------------------------------------------
  free  energy   TOTEN  =      -594.37923249 eV
  energy  without entropy=     -594.37923249  energy(sigma->0) =     -594.37923249
  Edisp (eV):   -4.23842
  in kB      -9.77987    -9.86220    -9.91604    -0.02656    -0.01563     0.09368
  external pressure =       -9.85 kB  Pullay stress =        0.00 kB
 VOLUME and BASIS-vectors are now :
 -----------------------------------------------------------------------------
  energy-cutoff  :      600.00
  volume of cell :      580.59
      direct lattice vectors                 reciprocal lattice vectors
     5.130860516 -0.001671960 -0.008660003     0.194868481 -0.078804812 -0.002915291
     2.434845042  6.020853370  0.000802558     0.000039939  0.166074381 -0.008400262
     0.665431073  0.950321178 18.791148691     0.000089804 -0.000043411  0.053215560
  length of vectors
     5.130868096  6.494547430 18.826926940     0.210219938  0.166286698  0.053215653

VASP's OUTCAR for polymorph S3, relaxed in r2SCAN+rVV10
  FREE ENERGIE OF THE ION-ELECTRON SYSTEM (eV)
  ---------------------------------------------------
  free  energy   TOTEN  =      -578.80468792 eV
  energy  without entropy=     -578.80468792  energy(sigma->0) =     -578.80468792
  in kB     -11.14061   -11.15413   -11.23210    -0.01968    -0.00112     0.17358
  external pressure =      -11.18 kB  Pullay stress =        0.00 kB
 VOLUME and BASIS-vectors are now :
 -----------------------------------------------------------------------------
  energy-cutoff  :      600.00
  volume of cell :      579.52
      direct lattice vectors                 reciprocal lattice vectors
     5.120643830 -0.002608076 -0.015657075     0.195236195 -0.079006975 -0.003763495
     2.434990904  6.018036913 -0.018209604     0.000058442  0.166117603 -0.008557474
     0.754121382  0.968095723 18.797815180     0.000162673  0.000095113  0.053186247
  length of vectors
     5.120668431  6.492016681 18.837828005     0.210650037  0.166337884  0.053186581

VASP's OUTCAR for polymorph S4, relaxed in r2SCAN+D3(BJ)
  FREE ENERGIE OF THE ION-ELECTRON SYSTEM (eV)
  ---------------------------------------------------
  free  energy   TOTEN  =      -297.59436715 eV
  energy  without entropy=     -297.59436715  energy(sigma->0) =     -297.59436715
 Edisp (eV)   -2.51379
  in kB      -8.50923    -8.04566    -8.20178    -0.09152     0.21720    -0.06028
  external pressure =       -8.25 kB  Pullay stress =        0.00 kB
 VOLUME and BASIS-vectors are now :
 -----------------------------------------------------------------------------
  energy-cutoff  :      600.00
  volume of cell :      289.70
      direct lattice vectors                 reciprocal lattice vectors
     5.118264139 -0.001401191 -0.006092555     0.195467816  0.080754852  0.056258427
    -2.482916006  6.009471272  0.000643585     0.000097972  0.166439754  0.044026666
    -1.682652031 -2.491495969  9.422672031     0.000126380  0.000040847  0.106160378
  length of vectors
     5.118267957  6.502200956  9.890683405     0.218847032  0.172164307  0.106160461

VASP's OUTCAR for polymorph S4, relaxed in r2SCAN+D4
  FREE ENERGIE OF THE ION-ELECTRON SYSTEM (eV)
  ---------------------------------------------------
  free  energy   TOTEN  =      -297.20299821 eV
  energy  without entropy=     -297.20299821  energy(sigma->0) =     -297.20299821
  Edisp (eV):   -2.11704
  in kB      -8.42650    -7.92672    -8.19795    -0.07141     0.28393    -0.11194
  external pressure =       -8.18 kB  Pullay stress =        0.00 kB
 VOLUME and BASIS-vectors are now :
 -----------------------------------------------------------------------------
  energy-cutoff  :      600.00
  volume of cell :      290.34
      direct lattice vectors                 reciprocal lattice vectors
     5.122785737 -0.001437037 -0.005493642     0.195289194  0.080691518  0.056199559
    -2.485150075  6.014052950  0.000709864     0.000093831  0.166310799  0.043992459
    -1.683010238 -2.492815285  9.427525233     0.000113793  0.000034498  0.106101812
  length of vectors
     5.122788884  6.507288551  9.895700254     0.218648990  0.172030891  0.106101879

VASP's OUTCAR for polymorph S4, relaxed in r2SCAN+rVV10
  FREE ENERGIE OF THE ION-ELECTRON SYSTEM (eV)
  ---------------------------------------------------
  free  energy   TOTEN  =      -289.41808133 eV
  energy  without entropy=     -289.41808133  energy(sigma->0) =     -289.41808133
  in kB      -8.72833    -8.70795    -8.89641    -0.08378    -0.11953    -0.02492
  external pressure =       -8.78 kB  Pullay stress =        0.00 kB
 VOLUME and BASIS-vectors are now :
 -----------------------------------------------------------------------------
  energy-cutoff  :      600.00
  volume of cell :      289.88
      direct lattice vectors                 reciprocal lattice vectors
     5.121548771  0.005285039  0.006806793     0.195095373  0.081073689  0.055981884
    -2.489037801  6.005787888 -0.023429413    -0.000229583  0.166580221  0.043403284
    -1.683195870 -2.458330251  9.426078423    -0.000141454  0.000355506  0.106156114
  length of vectors
     5.121556021  6.501180375  9.885721542     0.218561476  0.172141999  0.106156804

VASP's OUTCAR for polymorph S5, relaxed in r2SCAN+D3(BJ)
  FREE ENERGIE OF THE ION-ELECTRON SYSTEM (eV)
  ---------------------------------------------------
  free  energy   TOTEN  =      -595.17773406 eV
  energy  without entropy=     -595.17773406  energy(sigma->0) =     -595.17773406
 Edisp (eV)   -5.03912
  in kB      -9.47315    -9.65338    -9.54755     0.06742     0.00949     0.05675
  external pressure =       -9.56 kB  Pullay stress =        0.00 kB
 VOLUME and BASIS-vectors are now :
 -----------------------------------------------------------------------------
  energy-cutoff  :      600.00
  volume of cell :      578.12
      direct lattice vectors                 reciprocal lattice vectors
     5.120504011 -0.001906833  0.001142049     0.195279539 -0.033414326  0.005800052
     1.665507207  9.733293623 -0.001384201     0.000044364  0.102728659 -0.027389492
     0.184632862  3.092264787 11.598331397    -0.000019223  0.000015550  0.086215459
  length of vectors
     5.120504494  9.874761816 12.004894086     0.198202563  0.106317278  0.086215462

VASP's OUTCAR for polymorph S5, relaxed in r2SCAN+D4
  FREE ENERGIE OF THE ION-ELECTRON SYSTEM (eV)
  ---------------------------------------------------
  free  energy   TOTEN  =      -594.39043952 eV
  energy  without entropy=     -594.39043952  energy(sigma->0) =     -594.39043952
  Edisp (eV):   -4.23953
  in kB     -10.17555   -10.17329    -9.98576    -0.05793    -0.04088    -0.15349
  external pressure =      -10.11 kB  Pullay stress =        0.00 kB
 VOLUME and BASIS-vectors are now :
 -----------------------------------------------------------------------------
  energy-cutoff  :      600.00
  volume of cell :      579.69
      direct lattice vectors                 reciprocal lattice vectors
     5.125372459  0.000755779 -0.000636927     0.195113411 -0.033430795  0.005712133
     1.668792459  9.740047274  0.002405036    -0.000018532  0.102678819 -0.027285079
     0.188773902  3.086020378 11.613139430     0.000010705 -0.000023098  0.086115324
  length of vectors
     5.125372555  9.881973232 12.017660537     0.198039112  0.106242250  0.086115327

VASP's OUTCAR for polymorph S5, relaxed in r2SCAN+rVV10
  FREE ENERGIE OF THE ION-ELECTRON SYSTEM (eV)
  ---------------------------------------------------
  free  energy   TOTEN  =      -578.82715183 eV
  energy  without entropy=     -578.82715183  energy(sigma->0) =     -578.82715183
  in kB      -8.71526    -8.90159    -8.91176     0.01096    -0.00432    -0.04355
  external pressure =       -8.84 kB  Pullay stress =        0.00 kB
 VOLUME and BASIS-vectors are now :
 -----------------------------------------------------------------------------
  energy-cutoff  :      600.00
  volume of cell :      577.53
      direct lattice vectors                 reciprocal lattice vectors
     5.117214282 -0.002993028  0.006036399     0.195392327 -0.033548689  0.005827852
     1.670363313  9.733355638  0.028337953     0.000092005  0.102802375 -0.027022204
     0.177557563  3.049633166 11.602527724    -0.000101881 -0.000233630  0.086251082
  length of vectors
     5.117218718  9.875683704 11.997934769     0.198337188  0.106294573  0.086251459

VASP's OUTCAR for polymorph S6, relaxed in r2SCAN+D3(BJ)
  FREE ENERGIE OF THE ION-ELECTRON SYSTEM (eV)
  ---------------------------------------------------
  free  energy   TOTEN  =      -595.07629686 eV
  energy  without entropy=     -595.07629686  energy(sigma->0) =     -595.07629686
 Edisp (eV)   -5.01477
  in kB      -7.92195    -7.99349    -8.42499    -0.03015     0.14838     0.04876
  external pressure =       -8.11 kB  Pullay stress =        0.00 kB
 VOLUME and BASIS-vectors are now :
 -----------------------------------------------------------------------------
  energy-cutoff  :      600.00
  volume of cell :      580.85
      direct lattice vectors                 reciprocal lattice vectors
     5.121287821  0.000942526 -0.002594892     0.195276654 -0.080034890 -0.002883994
     2.466876029  6.018933223 -0.000472577    -0.000034920  0.166156038 -0.008566512
     0.676586912  0.971735220 18.845014681     0.000026888 -0.000006854  0.053063820
  length of vectors
     5.121288565  6.504847017 18.882177245     0.211061301  0.166376727  0.053063827

VASP's OUTCAR for polymorph S6, relaxed in r2SCAN+D4
  FREE ENERGIE OF THE ION-ELECTRON SYSTEM (eV)
  ---------------------------------------------------
  free  energy   TOTEN  =      -594.30539225 eV
  energy  without entropy=     -594.30539225  energy(sigma->0) =     -594.30539225
  Edisp (eV):   -4.22781
  in kB      -7.17170    -7.31581    -7.25086    -0.10496     0.02360    -0.01518
  external pressure =       -7.25 kB  Pullay stress =        0.00 kB
 VOLUME and BASIS-vectors are now :
 -----------------------------------------------------------------------------
  energy-cutoff  :      600.00
  volume of cell :      582.47
      direct lattice vectors                 reciprocal lattice vectors
     5.133649714  0.003634771 -0.010805996     0.194844755 -0.080083056 -0.002439706
     2.475993614  6.024007599  0.005505933    -0.000136194  0.166066508 -0.008843301
     0.648494151  1.003830664 18.840739818     0.000111792 -0.000094462  0.053077657
  length of vectors
     5.133662374  6.513005623 18.878604227     0.210674456  0.166301857  0.053077859

VASP's OUTCAR for polymorph S6, relaxed in r2SCAN+rVV10
  FREE ENERGIE OF THE ION-ELECTRON SYSTEM (eV)
  ---------------------------------------------------
  free  energy   TOTEN  =      -578.71960148 eV
  energy  without entropy=     -578.71960148  energy(sigma->0) =     -578.71960148
  in kB      -9.06424    -9.27628    -9.34767    -0.02950     0.03892    -0.00181
  external pressure =       -9.23 kB  Pullay stress =        0.00 kB
 VOLUME and BASIS-vectors are now :
 -----------------------------------------------------------------------------
  energy-cutoff  :      600.00
  volume of cell :      580.06
      direct lattice vectors                 reciprocal lattice vectors
     5.115508318 -0.009940345 -0.018700948     0.195315010 -0.080432700 -0.003471119
     2.474608364  6.010254043 -0.026735970     0.000289980  0.166222745 -0.009032381
     0.756090024  1.022727438 18.845509066     0.000194228  0.000156003  0.053046781
  length of vectors
     5.115552159  6.499811923 18.888378848     0.211256766  0.166468222  0.053047366

VASP's OUTCAR for polymorph S9, relaxed in r2SCAN+D3(BJ)
  FREE ENERGIE OF THE ION-ELECTRON SYSTEM (eV)
  ---------------------------------------------------
  free  energy   TOTEN  =      -297.47711728 eV
  energy  without entropy=     -297.47711728  energy(sigma->0) =     -297.47711728
 Edisp (eV)   -2.31573
  in kB      -7.99014    -8.37807    -8.21071    -0.10354     0.02044    -0.07969
  external pressure =       -8.19 kB  Pullay stress =        0.00 kB
 VOLUME and BASIS-vectors are now :
 -----------------------------------------------------------------------------
  energy-cutoff  :      600.00
  volume of cell :      315.05
      direct lattice vectors                 reciprocal lattice vectors
     5.629672868 -0.002130184 -0.002841218     0.177603806 -0.056092625 -0.010272093
     1.888813769  5.980136378  0.001846636     0.000037703  0.167224005 -0.050669865
     1.436595876  2.835033691  9.357432634     0.000053919 -0.000050032  0.106873800
  length of vectors
     5.629673988  6.271335740  9.882447533     0.186534207  0.174732094  0.106873825

VASP's OUTCAR for polymorph S9, relaxed in r2SCAN+D4
  FREE ENERGIE OF THE ION-ELECTRON SYSTEM (eV)
  ---------------------------------------------------
  free  energy   TOTEN  =      -297.12955656 eV
  energy  without entropy=     -297.12955656  energy(sigma->0) =     -297.12955656
  Edisp (eV):   -1.96215
  in kB      -7.77163    -8.26417    -8.07926    -0.10228     0.07178    -0.03165
  external pressure =       -8.04 kB  Pullay stress =        0.00 kB
 VOLUME and BASIS-vectors are now :
 -----------------------------------------------------------------------------
  energy-cutoff  :      600.00
  volume of cell :      315.98
      direct lattice vectors                 reciprocal lattice vectors
     5.642263290 -0.004891808 -0.004815107     0.177176593 -0.056020048 -0.010170460
     1.890103794  5.977123537  0.004267390     0.000101786  0.167308568 -0.050702043
     1.435146114  2.838159888  9.368351172     0.000091018 -0.000105004  0.106760237
  length of vectors
     5.642267465  6.268852873  9.893472575     0.186100052  0.174822380  0.106760328

VASP's OUTCAR for polymorph S9, relaxed in r2SCAN+rVV10
  FREE ENERGIE OF THE ION-ELECTRON SYSTEM (eV)
  ---------------------------------------------------
  free  energy   TOTEN  =      -289.23049222 eV
  energy  without entropy=     -289.23049222  energy(sigma->0) =     -289.23049222
  in kB      -9.27807    -9.45205    -9.12682    -0.03807     0.00535     0.03108
  external pressure =       -9.29 kB  Pullay stress =        0.00 kB
 VOLUME and BASIS-vectors are now :
 -----------------------------------------------------------------------------
  energy-cutoff  :      600.00
  volume of cell :      314.89
      direct lattice vectors                 reciprocal lattice vectors
     5.623292220 -0.005422480  0.006437379     0.177789264 -0.056279954 -0.010277888
     1.894697168  5.983178108  0.012047828     0.000218801  0.167167290 -0.050318929
     1.432763173  2.816331168  9.362519234    -0.000122524 -0.000176417  0.106880677
  length of vectors
     5.623298519  6.276021254  9.881361139     0.186767477  0.174576474  0.106880893

VASP's OUTCAR for polymorph S7, relaxed in r2SCAN+D3(BJ)
  FREE ENERGIE OF THE ION-ELECTRON SYSTEM (eV)
  ---------------------------------------------------
  free  energy   TOTEN  =      -595.12250276 eV
  energy  without entropy=     -595.12250276  energy(sigma->0) =     -595.12250276
 Edisp (eV)   -5.00216
  in kB      -9.24520    -9.33126    -9.22752    -0.00552     0.06380     0.06526
  external pressure =       -9.27 kB  Pullay stress =        0.00 kB
 VOLUME and BASIS-vectors are now :
 -----------------------------------------------------------------------------
  energy-cutoff  :      600.00
  volume of cell :      582.32
      direct lattice vectors                 reciprocal lattice vectors
     5.129435181  0.001116323  0.002881550     0.194972408 -0.082368291 -0.002214032
     2.541722048  6.016394852  0.002486020    -0.000030619  0.166229518 -0.009892715
     0.688811904  1.123214224 18.871489942    -0.000029767 -0.000009321  0.052991628
  length of vectors
     5.129436112  6.531260534 18.917431239     0.211668791  0.166523631  0.052991637

VASP's OUTCAR for polymorph S7, relaxed in r2SCAN+D4
  FREE ENERGIE OF THE ION-ELECTRON SYSTEM (eV)
  ---------------------------------------------------
  free  energy   TOTEN  =      -594.34734028 eV
  energy  without entropy=     -594.34734028  energy(sigma->0) =     -594.34734028
  Edisp (eV):   -4.21575
  in kB      -9.37867    -9.51347    -9.35376    -0.00399     0.05941     0.03152
  external pressure =       -9.42 kB  Pullay stress =        0.00 kB
 VOLUME and BASIS-vectors are now :
 -----------------------------------------------------------------------------
  energy-cutoff  :      600.00
  volume of cell :      583.72
      direct lattice vectors                 reciprocal lattice vectors
     5.134028829  0.001214214  0.003464102     0.194799803 -0.082388704 -0.002241487
     2.547178636  6.022459334  0.003245374    -0.000032562  0.166064256 -0.009949027
     0.695749448  1.131336690 18.881436574    -0.000035734 -0.000013428  0.052964193
  length of vectors
     5.134030141  6.538971324 18.928091216     0.211518051  0.166362019  0.052964207

VASP's OUTCAR for polymorph S7, relaxed in r2SCAN+rVV10
  FREE ENERGIE OF THE ION-ELECTRON SYSTEM (eV)
  ---------------------------------------------------
  free  energy   TOTEN  =      -578.76305392 eV
  energy  without entropy=     -578.76305392  energy(sigma->0) =     -578.76305392
  in kB      -8.69319    -8.90238    -8.72816    -0.00208     0.03364     0.03376
  external pressure =       -8.77 kB  Pullay stress =        0.00 kB
 VOLUME and BASIS-vectors are now :
 -----------------------------------------------------------------------------
  energy-cutoff  :      600.00
  volume of cell :      581.64
      direct lattice vectors                 reciprocal lattice vectors
     5.126023037 -0.008663600 -0.008559216     0.194939571 -0.082654656 -0.002241167
     2.547150875  6.008173493 -0.028116561     0.000263430  0.166278923 -0.010541351
     0.723537553  1.194894170 18.866301986     0.000088832  0.000210308  0.052987832
  length of vectors
     5.126037504  6.525865218 18.917944637     0.211750446  0.166612934  0.052988323

VASP's OUTCAR for polymorph S8, relaxed in r2SCAN+D3(BJ)
  FREE ENERGIE OF THE ION-ELECTRON SYSTEM (eV)
  ---------------------------------------------------
  free  energy   TOTEN  =      -297.54706141 eV
  energy  without entropy=     -297.54706141  energy(sigma->0) =     -297.54706141
 Edisp (eV)   -2.47899
  in kB      -9.57372    -9.79990    -9.79413     0.02630    -0.04399     0.11349
  external pressure =       -9.72 kB  Pullay stress =        0.00 kB
 VOLUME and BASIS-vectors are now :
 -----------------------------------------------------------------------------
  energy-cutoff  :      600.00
  volume of cell :      293.69
      direct lattice vectors                 reciprocal lattice vectors
     5.146944040 -0.001859463 -0.001339990     0.194257576 -0.080711729 -0.012722956
     2.508042406  6.036152947  0.001406636     0.000049009  0.165657772 -0.041634497
     1.605936050  2.375164354  9.452333186     0.000027531 -0.000036094  0.105798378
  length of vectors
     5.146944550  6.536468549  9.877602896     0.210742171  0.170809634  0.105798387

VASP's OUTCAR for polymorph S8, relaxed in r2SCAN+D4
  FREE ENERGIE OF THE ION-ELECTRON SYSTEM (eV)
  ---------------------------------------------------
  free  energy   TOTEN  =      -297.16503800 eV
  energy  without entropy=     -297.16503800  energy(sigma->0) =     -297.16503800
  Edisp (eV):   -2.09317
  in kB      -8.73095    -8.66893    -8.31733    -0.03923    -0.14893    -0.06649
  external pressure =       -8.57 kB  Pullay stress =        0.00 kB
 VOLUME and BASIS-vectors are now :
 -----------------------------------------------------------------------------
  energy-cutoff  :      600.00
  volume of cell :      294.16
      direct lattice vectors                 reciprocal lattice vectors
     5.149069268 -0.005603234  0.004020868     0.194132372 -0.080512811 -0.012972559
     2.504686256  6.039270234  0.000158606     0.000212511  0.165495875 -0.041514271
     1.614730565  2.369883860  9.455764074    -0.000082554  0.000031460  0.105761812
  length of vectors
     5.149073886  6.538060739  9.881051489     0.210565852  0.170623458  0.105761849

VASP's OUTCAR for polymorph S8, relaxed in r2SCAN+rVV10
  FREE ENERGIE OF THE ION-ELECTRON SYSTEM (eV)
  ---------------------------------------------------
  free  energy   TOTEN  =      -289.36274726 eV
  energy  without entropy=     -289.36274726  energy(sigma->0) =     -289.36274726
  in kB      -9.36371    -9.08133    -9.21654    -0.06832    -0.14396    -0.15885
  external pressure =       -9.22 kB  Pullay stress =        0.00 kB
 VOLUME and BASIS-vectors are now :
 -----------------------------------------------------------------------------
  energy-cutoff  :      600.00
  volume of cell :      293.40
      direct lattice vectors                 reciprocal lattice vectors
     5.142614950  0.009695327 -0.011414864     0.194575148 -0.080411201 -0.013538998
     2.496788688  6.038642202  0.017619895    -0.000403588  0.165886430 -0.040926779
     1.624509311  2.338017574  9.460547961     0.000235521 -0.000405979  0.105762011
  length of vectors
     5.142636758  6.534482677  9.879641917     0.210970979  0.170860972  0.105763053

VASP's OUTCAR for YVO4, relaxed in r2SCAN+D3(BJ)
  FREE ENERGIE OF THE ION-ELECTRON SYSTEM (eV)
  ---------------------------------------------------
  free  energy   TOTEN  =      -161.68461848 eV
  energy  without entropy=     -161.68461848  energy(sigma->0) =     -161.68461848
 Edisp (eV)   -1.09416
  in kB      -6.03371    -6.03371    -6.11290    -0.00000    -0.00000     0.00000
  external pressure =       -6.06 kB  Pullay stress =        0.00 kB
 VOLUME and BASIS-vectors are now :
 -----------------------------------------------------------------------------
  energy-cutoff  :      600.00
  volume of cell :      158.53
      direct lattice vectors                 reciprocal lattice vectors
    -3.554101969  3.554101969  3.137650533    -0.000000000  0.140682514  0.159354904
     3.554101969 -3.554101969  3.137650533     0.140682514 -0.000000000  0.159354904
     3.554101969  3.554101969 -3.137650533     0.140682514  0.140682514 -0.000000000
  length of vectors
     5.925211598  5.925211598  5.925211598     0.212568942  0.212568942  0.198955119

VASP's OUTCAR for YVO4, relaxed in r2SCAN+D4
  FREE ENERGIE OF THE ION-ELECTRON SYSTEM (eV)
  ---------------------------------------------------
  free  energy   TOTEN  =      -161.46802369 eV
  energy  without entropy=     -161.46802369  energy(sigma->0) =     -161.46802369
  Edisp (eV):   -0.87630
  in kB      -6.04773    -6.04773    -6.16912    -0.00000    -0.00000     0.00000
  external pressure =       -6.09 kB  Pullay stress =        0.00 kB
 VOLUME and BASIS-vectors are now :
 -----------------------------------------------------------------------------
  energy-cutoff  :      600.00
  volume of cell :      158.72
      direct lattice vectors                 reciprocal lattice vectors
    -3.555373702  3.555373702  3.139080099     0.000000000  0.140632193  0.159282332
     3.555373702 -3.555373702  3.139080099     0.140632193 -0.000000000  0.159282332
     3.555373702  3.555373702 -3.139080099     0.140632193  0.140632193 -0.000000000
  length of vectors
     5.927494259  5.927494259  5.927494259     0.212481235  0.212481235  0.198883954

VASP's OUTCAR for YVO4, relaxed in r2SCAN+rVV10
  FREE ENERGIE OF THE ION-ELECTRON SYSTEM (eV)
  ---------------------------------------------------
  free  energy   TOTEN  =      -157.92800327 eV
  energy  without entropy=     -157.92800327  energy(sigma->0) =     -157.92800327
  in kB      -6.61387    -6.61387    -5.99014    -0.00000    -0.00000    -0.00000
  external pressure =       -6.41 kB  Pullay stress =        0.00 kB
 VOLUME and BASIS-vectors are now :
 -----------------------------------------------------------------------------
  energy-cutoff  :      600.00
  volume of cell :      158.50
      direct lattice vectors                 reciprocal lattice vectors
    -3.553232756  3.553232756  3.138417938    -0.000000000  0.140716929  0.159315939
     3.553232756 -3.553232756  3.138417938     0.140716929 -0.000000000  0.159315939
     3.553232756  3.553232756 -3.138417938     0.140716929  0.140716929 -0.000000000
  length of vectors
     5.924575359  5.924575359  5.924575359     0.212562514  0.212562514  0.199003789

VASP's OUTCAR for V2Cu3O8, relaxed in r2SCAN+D3(BJ)
  FREE ENERGIE OF THE ION-ELECTRON SYSTEM (eV)
  ---------------------------------------------------
  free  energy   TOTEN  =      -273.12502068 eV
  energy  without entropy=     -273.12502068  energy(sigma->0) =     -273.12502068
 Edisp (eV)   -2.62724
  in kB     -11.65126   -12.01154   -11.75879     0.00000     0.00000    -0.18078
  external pressure =      -11.81 kB  Pullay stress =        0.00 kB
 VOLUME and BASIS-vectors are now :
 -----------------------------------------------------------------------------
  energy-cutoff  :      600.00
  volume of cell :      291.03
      direct lattice vectors                 reciprocal lattice vectors
    -6.216432668  0.000000000  0.001181073    -0.160875684 -0.000000000 -0.061690204
     2.263997991 -0.000000000 -5.904052852    -0.000032182 -0.000000000 -0.169387518
     0.000000000 -7.930041015  0.000000000     0.000000000 -0.126102753  0.000000000
  length of vectors
     6.216432780  6.323252879  7.930041015     0.172298193  0.169387521  0.126102753

VASP's OUTCAR for V2Cu3O8, relaxed in r2SCAN+D4
  FREE ENERGIE OF THE ION-ELECTRON SYSTEM (eV)
  ---------------------------------------------------
  free  energy   TOTEN  =      -272.85005572 eV
  energy  without entropy=     -272.85005572  energy(sigma->0) =     -272.85005572
  Edisp (eV):   -2.33620
  in kB     -11.90628   -11.60441   -11.33315     0.00000     0.00000    -0.02672
  external pressure =      -11.61 kB  Pullay stress =        0.00 kB
 VOLUME and BASIS-vectors are now :
 -----------------------------------------------------------------------------
  energy-cutoff  :      600.00
  volume of cell :      292.66
      direct lattice vectors                 reciprocal lattice vectors
    -6.220655588  0.000000000 -0.004287667    -0.160712575  0.000000000 -0.061204104
     2.260353336  0.000000000 -5.935340640     0.000116098  0.000000000 -0.168438113
     0.000000000 -7.924439575  0.000000000     0.000000000 -0.126191889  0.000000000
  length of vectors
     6.220657065  6.351178293  7.924439575     0.171972306  0.168438153  0.126191889

VASP's OUTCAR for V2Cu3O8, relaxed in r2SCAN+rVV10
  FREE ENERGIE OF THE ION-ELECTRON SYSTEM (eV)
  ---------------------------------------------------
  free  energy   TOTEN  =      -264.19290424 eV
  energy  without entropy=     -264.19290424  energy(sigma->0) =     -264.19290424
  in kB     -12.20278   -10.24940   -11.92822     0.00000     0.00000    -0.45210
  external pressure =      -11.46 kB  Pullay stress =        0.00 kB
 VOLUME and BASIS-vectors are now :
 -----------------------------------------------------------------------------
  energy-cutoff  :      600.00
  volume of cell :      290.55
      direct lattice vectors                 reciprocal lattice vectors
    -6.223850894 -0.000000000 -0.022670670    -0.160445264 -0.000000000 -0.062309598
     2.287061264  0.000000000 -5.889111108     0.000617649  0.000000000 -0.169565047
     0.000000000 -7.915945731  0.000000000     0.000000000 -0.126327294  0.000000000
  length of vectors
     6.223892183  6.317616550  7.915945731     0.172119635  0.169566172  0.126327294

VASP's OUTCAR for V2Cu5O10, relaxed in r2SCAN+D3(BJ)
  FREE ENERGIE OF THE ION-ELECTRON SYSTEM (eV)
  ---------------------------------------------------
  free  energy   TOTEN  =      -694.47283186 eV
  energy  without entropy=     -694.47283186  energy(sigma->0) =     -694.47283186
 Edisp (eV)   -7.14174
  in kB      -8.30929    -8.61243    -8.10839     0.00000     0.00000    -0.09898
  external pressure =       -8.34 kB  Pullay stress =        0.00 kB
 VOLUME and BASIS-vectors are now :
 -----------------------------------------------------------------------------
  energy-cutoff  :      600.00
  volume of cell :      764.95
      direct lattice vectors                 reciprocal lattice vectors
    -0.000000000 -6.063216292 -0.000000000     0.000000000 -0.164928967  0.000000000
    -8.303276099  0.000000000 -0.005031417    -0.120450699  0.000000000  0.026913257
    -3.395435994  0.000000000-15.196326722     0.000039881  0.000000000 -0.065814287
  length of vectors
     6.063216292  8.303277623 15.571041437     0.164928967  0.123420802  0.065814299

VASP's OUTCAR for V2Cu5O10, relaxed in r2SCAN+D4
  FREE ENERGIE OF THE ION-ELECTRON SYSTEM (eV)
  ---------------------------------------------------
  free  energy   TOTEN  =      -693.75127647 eV
  energy  without entropy=     -693.75127647  energy(sigma->0) =     -693.75127647
  Edisp (eV):   -6.36104
  in kB      -9.87287   -10.35790    -9.78392     0.00000     0.00000     0.03029
  external pressure =      -10.00 kB  Pullay stress =        0.00 kB
 VOLUME and BASIS-vectors are now :
 -----------------------------------------------------------------------------
  energy-cutoff  :      600.00
  volume of cell :      772.07
      direct lattice vectors                 reciprocal lattice vectors
     0.000000000 -6.090380097  0.000000000     0.000000000 -0.164193365  0.000000000
    -8.323586577  0.000000000  0.005585729    -0.120122602  0.000000000  0.026696832
    -3.384322435  0.000000000-15.227785145    -0.000044062  0.000000000 -0.065659639
  length of vectors
     6.090380097  8.323588451 15.599329433     0.164193365  0.123053486  0.065659654

VASP's OUTCAR for V2Cu5O10, relaxed in r2SCAN+rVV10
  FREE ENERGIE OF THE ION-ELECTRON SYSTEM (eV)
  ---------------------------------------------------
  free  energy   TOTEN  =      -670.52278223 eV
  energy  without entropy=     -670.52278223  energy(sigma->0) =     -670.52278223
  in kB     -10.79841   -11.28792   -10.67645     0.00000     0.00000    -0.03649
  external pressure =      -10.92 kB  Pullay stress =        0.00 kB
 VOLUME and BASIS-vectors are now :
 -----------------------------------------------------------------------------
  energy-cutoff  :      600.00
  volume of cell :      766.56
      direct lattice vectors                 reciprocal lattice vectors
    -0.000000000 -6.066278355  0.000000000     0.000000000 -0.164845716  0.000000000
    -8.316691921 -0.000000000 -0.024317352    -0.120317569  0.000000000  0.026489323
    -3.347289624 -0.000000000-15.203776462     0.000192439 -0.000000000 -0.065815500
  length of vectors
     6.066278355  8.316727472 15.567888956     0.164845716  0.123199032  0.065815781

VASP's OUTCAR for V2Cu2O7, relaxed in r2SCAN+D3(BJ)
  FREE ENERGIE OF THE ION-ELECTRON SYSTEM (eV)
  ---------------------------------------------------
  free  energy   TOTEN  =      -235.56235790 eV
  energy  without entropy=     -235.56235790  energy(sigma->0) =     -235.56235790
 Edisp (eV)   -1.83888
  in kB      -8.97224    -8.87031    -9.17036     0.00000     0.00000    -0.01962
  external pressure =       -9.00 kB  Pullay stress =        0.00 kB
 VOLUME and BASIS-vectors are now :
 -----------------------------------------------------------------------------
  energy-cutoff  :      600.00
  volume of cell :      287.83
      direct lattice vectors                 reciprocal lattice vectors
     3.820249433 -3.966590451  0.001061047     0.130868438 -0.126052842  0.047053317
     3.820249433  3.966590451  0.001061047     0.130868438  0.126052842  0.047053317
    -3.414308668 -0.000000000  9.496147450    -0.000029245  0.000000000  0.105295348
  length of vectors
     5.507099659  5.507099659 10.091299226     0.187696248  0.187696248  0.105295352

VASP's OUTCAR for V2Cu2O7, relaxed in r2SCAN+D4
  FREE ENERGIE OF THE ION-ELECTRON SYSTEM (eV)
  ---------------------------------------------------
  free  energy   TOTEN  =      -235.38207145 eV
  energy  without entropy=     -235.38207145  energy(sigma->0) =     -235.38207145
  Edisp (eV):   -1.65527
  in kB      -9.01536    -9.02403    -9.46445    -0.00000    -0.00000    -0.02244
  external pressure =       -9.17 kB  Pullay stress =        0.00 kB
 VOLUME and BASIS-vectors are now :
 -----------------------------------------------------------------------------
  energy-cutoff  :      600.00
  volume of cell :      288.50
      direct lattice vectors                 reciprocal lattice vectors
     3.824215393 -3.970431964  0.001379661     0.130728808 -0.125930882  0.047026348
     3.824215393  3.970431964  0.001379661     0.130728808  0.125930882  0.047026348
    -3.417062514  0.000000000  9.499111174    -0.000037974 -0.000000000  0.105259347
  length of vectors
     5.512617822  5.512617822 10.095020026     0.187510228  0.187510228  0.105259354

VASP's OUTCAR for V2Cu2O7, relaxed in r2SCAN+rVV10
  FREE ENERGIE OF THE ION-ELECTRON SYSTEM (eV)
  ---------------------------------------------------
  free  energy   TOTEN  =      -228.04540792 eV
  energy  without entropy=     -228.04540792  energy(sigma->0) =     -228.04540792
  in kB      -9.60391    -9.77496    -9.67978     0.00000    -0.00000     0.07217
  external pressure =       -9.69 kB  Pullay stress =        0.00 kB
 VOLUME and BASIS-vectors are now :
 -----------------------------------------------------------------------------
  energy-cutoff  :      600.00
  volume of cell :      287.40
      direct lattice vectors                 reciprocal lattice vectors
     3.814334896 -3.966134922  0.008571059     0.130977995 -0.126067320  0.047376003
     3.814334896  3.966134922  0.008571059     0.130977995  0.126067320  0.047376003
    -3.433005239  0.000000000  9.491052817    -0.000236564 -0.000000000  0.105276822
  length of vectors
     5.502676656  5.502676656 10.092849377     0.187863488  0.187863488  0.105277087
